# A shear to the peak of the stress for F1-1: Na4SrTe2F2

Its self-consistent runs, the preliminary ones and those for corrections included. Energies and band edges depend on the cutoff and k-points, and different programs and functionals share no zero. A gap that is reported also takes in k-points off these meshes
| Program | Functional | Cutoff (eV) | Cell | Å³/atom | k-points | Energy (eV) | Band edges on its mesh (eV) | Pressure (GPa) | Largest force (eV/Å) |
| --- | --- | --- | --- | --- | --- | --- | --- | --- | --- |
| Our DFT code | r2scan+rvv10 | 500 | Na8Sr2Te4F4 | 22.035 | 12 | −50248.32307 | 5.5062 8.5389 | 0.007 | 0.0057 |
| Our DFT code | r2scan+rvv10 | 500 | Na8Sr2Te4F4 | 22.035 | 34 | −50248.32417 | 5.5059 8.5388 | 0.006 | 0.0056 |
| Our DFT code | r2scan+rvv10 | 500 | Na8Sr2Te4F4 | 22.035 | 14 | −50248.31973 | 5.5028 8.5259 | 0.008 | 0.0011 |
| Our DFT code | r2scan+rvv10 | 500 | Na8Sr2Te4F4 | 22.255 | 14 | −50248.31113 | 5.4290 8.3732 | −0.347 | 0.0012 |
| Our DFT code | r2scan+rvv10 | 500 | Na8Sr2Te4F4 | 22.255 | 14 | −50248.31031 | 5.3628 8.3927 | −0.387 | 0.0014 |
| Our DFT code | r2scan+rvv10 | 500 | Na8Sr2Te4F4 | 22.255 | 14 | −50248.31300 | 5.4235 8.3842 | −0.331 | 0.0015 |
| Our DFT code | r2scan+rvv10 | 500 | Na8Sr2Te4F4 | 22.040 | 14 | −50248.31973 | 5.5007 8.5225 | −0.000 | 0.0013 |
| Our DFT code | r2scan+rvv10 | 500 | Na8Sr2Te4F4 | 22.056 | 14 | −50248.25593 | 5.4982 8.3984 | −0.016 | 0.0020 |
| Our DFT code | r2scan+rvv10 | 500 | Na8Sr2Te4F4 | 22.046 | 14 | −50248.25587 | 5.5014 8.4050 | 0.001 | 0.0011 |
| Our DFT code | r2scan+rvv10 | 500 | Na8Sr2Te4F4 | 22.054 | 14 | −50248.05555 | 5.5113 8.2365 | 0.005 | 0.0015 |
| Our DFT code | r2scan+rvv10 | 500 | Na8Sr2Te4F4 | 22.055 | 14 | −50248.05522 | 5.5076 8.2380 | −0.000 | 0.0008 |
| Our DFT code | r2scan+rvv10 | 500 | Na8Sr2Te4F4 | 22.064 | 14 | −50247.74228 | 5.5281 8.1575 | −0.121 | 0.0015 |
| Our DFT code | r2scan+rvv10 | 500 | Na8Sr2Te4F4 | 21.985 | 14 | −50247.74212 | 5.5476 8.2313 | −0.069 | 0.0003 |
| Our DFT code | r2scan+rvv10 | 500 | Na8Sr2Te4F4 | 21.873 | 14 | −50247.79303 | 5.5657 8.5383 | 0.034 | 0.0007 |
| Our DFT code | r2scan+rvv10 | 500 | Na8Sr2Te4F4 | 21.461 | 14 | −50247.78012 | 5.7641 8.8156 | 0.495 | 0.0017 |
| Our DFT code | r2scan+rvv10 | 500 | Na8Sr2Te4F4 | 21.946 | 14 | −50247.80967 | 5.5262 8.4872 | −0.077 | 0.0003 |
| Our DFT code | r2scan+rvv10 | 500 | Na8Sr2Te4F4 | 21.901 | 14 | −50247.80897 | 5.5497 8.5167 | −0.004 | 0.0011 |
| Our DFT code | r2scan+rvv10 | 500 | Na8Sr2Te4F4 | 22.051 | 14 | −50248.17147 | 5.5035 8.3177 | 0.001 | 0.0018 |
| Our DFT code | r2scan+rvv10 | 500 | Na8Sr2Te4F4 | 22.060 | 14 | −50247.90995 | 5.5145 8.1756 | −0.023 | 0.0012 |
| Our DFT code | r2scan+rvv10 | 500 | Na8Sr2Te4F4 | 22.045 | 14 | −50247.90952 | 5.5179 8.1860 | −0.002 | 0.0021 |
| Our DFT code | r2scan+rvv10 | 500 | Na8Sr2Te4F4 | 22.050 | 14 | −50247.98575 | 5.5119 8.2096 | 0.002 | 0.0018 |
| Our DFT code | r2scan+rvv10 | 500 | Na8Sr2Te4F4 | 22.040 | 14 | −50247.82749 | 5.5249 8.1745 | −0.030 | 0.0006 |
| Our DFT code | r2scan+rvv10 | 500 | Na8Sr2Te4F4 | 22.019 | 14 | −50247.82721 | 5.5313 8.1892 | −0.006 | 0.0017 |
